# A search for the full decomposition for F3-1: YbVPSe2NO13

Its self-consistent runs, the preliminary ones and those for corrections included. Energies and band edges depend on the cutoff and k-points, and different programs and functionals share no zero
| Program | Functional | Cutoff (eV) | Cell | Å³/atom | k-points | Energy (eV) | Pressure (GPa) | Largest force (eV/Å) |
| --- | --- | --- | --- | --- | --- | --- | --- | --- |
| VASP | r2scan+rvv10 (spin) | 500 | Se8O16 | 15.414 | 7 | −223.52324 |  | 0.1769 |
| VASP | r2scan+rvv10 | 600 | Se8O16 | 14.462 | 5 | −223.63395 | 0.028 | 0.0123 |
| VASP | r2scan+rvv10 | 600 | Se8O16 | 14.462 | 12 | −223.63981 | 0.015 | 0.0177 |
| VASP | r2scan+rvv10 (spin) | 500 | V4N12O40 | 12.907 | 5 | −446.52549 |  | 1.1079 |
| VASP | r2scan+rvv10 | 600 | V4N12O40 | 12.231 | 4 | −447.01261 | −0.074 | 0.0337 |
| VASP | r2scan+rvv10 | 600 | V4N12O40 | 12.231 | 15 | −447.01324 | −0.182 | 0.0351 |
| VASP | r2scan+rvv10 (spin) | 500 | Yb2P2O8 | 11.433 | 9 | −170.47755 |  | 0.0409 |
| VASP | r2scan+rvv10 (spin) | 600 | Yb2P2O8 | 11.539 | 13 | −170.53058 | −0.226 | 0.0017 |
| VASP | r2scan+rvv10 | 500 | Yb2P2O8 | 11.539 | 18 | −169.64162 |  | 0.0895 |
| VASP | r2scan+rvv10 (spin) | 500 | Yb2P2O8 | 11.539 | 18 | −170.47937 |  | 0.0200 |
| VASP | r2scan+rvv10 (spin) | 500 | Yb2P2O8 | 11.539 | 18 | −170.44489 |  | 0.0644 |
| VASP | r2scan+rvv10 (spin) | 500 | Yb4P4O16 | 11.539 | 23 | −341.92219 |  | 0.1744 |
| VASP | r2scan+rvv10 (spin) | 500 | Yb2P2O8 | 11.539 | 22 | −170.45830 |  | 0.0554 |
| VASP | r2scan+rvv10 (spin) | 500 | Yb4P4O16 | 11.539 | 18 | −341.31898 |  | 0.2197 |
| VASP | r2scan+rvv10 (spin) | 500 | Yb2P2O8 | 11.539 | 17 | −170.45921 |  | 0.0581 |
| VASP | r2scan+rvv10 (spin) | 500 | Yb4P4O16 | 11.539 | 23 | −341.33328 |  | 0.2199 |
| VASP | r2scan+rvv10 (spin) | 500 | Yb2P2O8 | 11.537 | 18 | −170.88971 |  | 0.8649 |
| VASP | r2scan+rvv10 (spin) | 500 | Yb2P2O8 | 11.539 | 13 | −170.47955 |  | 0.0193 |
| VASP | r2scan+rvv10 (spin) | 500 | Yb2P2O8 | 11.537 | 18 | −170.61667 |  | 0.1319 |
| VASP | r2scan+rvv10 (spin) | 500 | Yb2P2O8 | 11.537 | 18 | −170.62223 |  | 1.0166 |
| VASP | r2scan+rvv10 (spin) | 500 | Yb2P2O8 | 11.537 | 18 | −170.96062 |  | 0.1716 |
| VASP | r2scan+rvv10 (spin) | 600 | Yb2P2O8 | 11.454 | 11 | −170.73038 | 0.022 | 0.0114 |
| VASP | r2scan+rvv10 (spin) | 600 | Yb2P2O8 | 11.454 | 30 | −170.73061 | 0.032 | 0.0116 |
| VASP | r2scan+rvv10 (spin) | 500 | Yb2P2O8 | 11.454 | 18 | −170.92429 |  | 0.4986 |
| VASP | r2scan+rvv10 (spin) | 500 | Yb2P2O8 | 11.454 | 18 | −170.67886 |  | 0.0282 |
| VASP | r2scan+rvv10 (spin) | 500 | Yb4P4O16 | 11.454 | 12 | −341.35345 |  | 0.0280 |
| VASP | r2scan+rvv10 (spin) | 500 | Yb2P2O8 | 11.454 | 17 | −170.68094 |  | 0.0262 |
| VASP | r2scan+rvv10 (spin) | 500 | Yb4P4O16 | 11.454 | 14 | −341.91514 |  | 0.2074 |
| VASP | r2scan+rvv10 (spin) | 600 | Yb4P4O16 | 11.451 | 8 | −342.03064 | 0.131 | 0.0205 |
| VASP | r2scan+rvv10 (spin) | 500 | V8Se8O36 | 13.667 | 5 | −536.33829 |  | 0.9988 |
| VASP | r2scan+rvv10 | 600 | V8Se8O36 | 12.947 | 4 | −536.77499 | 0.012 | 0.0048 |
| VASP | r2scan+rvv10 | 600 | V8Se8O36 | 12.947 | 14 | −536.77583 | 0.014 | 0.0055 |
| VASP | r2scan+rvv10 (spin) | 500 | P6N10 | 12.344 | 12 | −150.25717 |  | 0.0940 |
| VASP | r2scan+rvv10 | 600 | P6N10 | 12.199 | 10 | −150.32296 | −0.011 | 0.0270 |
| VASP | r2scan+rvv10 | 600 | P6N10 | 12.199 | 39 | −150.32304 | −0.019 | 0.0255 |
| VASP | r2scan+rvv10 (spin) | 500 | V1N1 | 8.549 | 32 | −27.64671 |  | 0.0000 |
| VASP | r2scan+rvv10 | 600 | V1N1 | 8.445 | 96 | −27.66914 | −0.159 | 0.0000 |
| VASP | r2scan+rvv10 (spin) | 500 | V1N1 | 8.445 | 192 | −27.64930 |  | 0.0000 |
| VASP | r2scan+rvv10 | 500 | V1N1 | 8.445 | 192 | −27.64930 |  | 0.0000 |
| VASP | r2scan+rvv10 (spin) | 500 | V2N2 | 8.445 | 256 | −55.29806 |  | 0.0007 |
| VASP | r2scan+rvv10 (spin) | 500 | V2N2 | 8.445 | 96 | −55.29824 |  | 0.0000 |
| VASP | r2scan+rvv10 (spin) | 500 | V2N2 | 8.445 | 228 | −55.29691 |  | 0.0009 |
| VASP | r2scan+rvv10 | 600 | V1N1 | 8.445 | 462 | −27.66888 | −0.023 | 0.0000 |
| VASP | r2scan+rvv10 (spin) | 500 | V2P8 | 15.710 | 15 | −106.82272 |  | 0.2162 |
| VASP | r2scan+rvv10 (spin) | 600 | V2P8 | 15.839 | 20 | −106.86713 | −0.103 | 0.0289 |
| VASP | r2scan+rvv10 | 500 | V2P8 | 15.839 | 55 | −106.68667 |  | 0.2989 |
| VASP | r2scan+rvv10 (spin) | 500 | V2P8 | 15.839 | 55 | −106.82018 |  | 0.0246 |
| VASP | r2scan+rvv10 (spin) | 500 | V2P8 | 15.839 | 55 | −106.93195 |  | 0.3543 |
| VASP | r2scan+rvv10 (spin) | 500 | V4P16 | 15.839 | 33 | −213.65611 |  | 0.1187 |
| VASP | r2scan+rvv10 (spin) | 500 | V2P8 | 15.839 | 53 | −106.81715 |  | 0.0262 |
| VASP | r2scan+rvv10 (spin) | 500 | V4P16 | 15.839 | 50 | −213.94575 |  | 0.3648 |
| VASP | r2scan+rvv10 (spin) | 500 | V2P8 | 15.839 | 64 | −106.82021 |  | 0.0260 |
| VASP | r2scan+rvv10 (spin) | 500 | V4P16 | 15.839 | 33 | −213.99011 |  | 0.3081 |
| VASP | r2scan+rvv10 (spin) | 600 | V4P16 | 16.384 | 13 | −214.22736 | 0.001 | 0.0193 |
| VASP | r2scan+rvv10 (spin) | 600 | V4P16 | 16.392 | 18 | −214.21388 | −0.002 | 0.0156 |
| VASP | r2scan+rvv10 (spin) | 600 | V4P16 | 16.384 | 32 | −214.24272 | −0.039 | 0.0217 |
| VASP | r2scan+rvv10 (spin) | 600 | V4P16 | 16.392 | 46 | −214.22225 | −0.024 | 0.0143 |
| VASP | r2scan+rvv10 (spin) | 500 | V2P8 | 16.384 | 55 | −106.68458 |  | 0.4314 |
| VASP | r2scan+rvv10 (spin) | 500 | V2P8 | 16.384 | 55 | −107.02208 |  | 0.1045 |
| VASP | r2scan+rvv10 (spin) | 500 | V4P16 | 16.384 | 50 | −213.39546 |  | 0.4505 |
| VASP | r2scan+rvv10 (spin) | 500 | V2P8 | 16.384 | 64 | −106.68491 |  | 0.4284 |
| VASP | r2scan+rvv10 (spin) | 500 | V4P16 | 16.384 | 33 | −214.15636 |  | 0.0284 |
| VASP | r2scan+rvv10 (spin) | 500 | V2P8 | 16.384 | 53 | −106.68503 |  | 0.4161 |
| VASP | r2scan+rvv10 (spin) | 500 | V4P16 | 16.384 | 50 | −214.13048 |  | 0.0868 |
| VASP | r2scan+rvv10 (spin) | 500 | Yb3Se4 | 27.152 | 12 | −175.20231 |  | 0.0594 |
| VASP | r2scan+rvv10 (spin) | 600 | Yb3Se4 | 26.942 | 19 | −175.27489 | 0.123 | 0.0166 |
| VASP | r2scan+rvv10 | 500 | Yb3Se4 | 26.942 | 42 | −174.81682 |  | 0.0858 |
| VASP | r2scan+rvv10 (spin) | 500 | Yb3Se4 | 26.942 | 42 | −175.20791 |  | 0.0140 |
| VASP | r2scan+rvv10 (spin) | 500 | Yb3Se4 | 26.942 | 42 | −175.19784 |  | 0.0386 |
| VASP | r2scan+rvv10 (spin) | 500 | Yb3Se4 | 26.942 | 42 | −175.19949 |  | 0.0682 |
| VASP | r2scan+rvv10 (spin) | 500 | Yb6Se8 | 26.942 | 36 | −350.40442 |  | 0.0134 |
| VASP | r2scan+rvv10 (spin) | 500 | Yb6Se8 | 26.942 | 21 | −350.39308 |  | 0.0991 |
| VASP | r2scan+rvv10 (spin) | 500 | Yb6Se8 | 26.942 | 21 | −350.39495 |  | 0.0496 |
| VASP | r2scan+rvv10 (spin) | 600 | Yb3Se4 | 26.942 | 69 | −175.27432 | 0.388 | 0.0172 |
| VASP | r2scan+rvv10 (spin) | 500 | V2P2Se6 | 24.058 | 5 | −139.85615 |  | 0.1058 |
| VASP | r2scan+rvv10 (spin) | 600 | V2P2Se6 | 22.746 | 5 | −139.94592 | −0.011 | 0.0030 |
| VASP | r2scan+rvv10 (spin) | 600 | V2P2Se6 | 22.746 | 24 | −139.94577 | 0.036 | 0.0026 |
| VASP | r2scan+rvv10 | 500 | V2P2Se6 | 22.746 | 10 | −137.38970 |  | 0.7405 |
| VASP | r2scan+rvv10 (spin) | 500 | V2P2Se6 | 22.746 | 10 | −139.90773 |  | 0.0022 |
| VASP | r2scan+rvv10 (spin) | 500 | V2P2Se6 | 22.746 | 10 | −140.28436 |  | 0.0677 |
| VASP | r2scan+rvv10 (spin) | 500 | V4P4Se12 | 22.746 | 5 | −279.81657 |  | 0.0019 |
| VASP | r2scan+rvv10 (spin) | 500 | V4P4Se12 | 22.746 | 20 | −280.34395 |  | 0.4044 |
| VASP | r2scan+rvv10 (spin) | 500 | V2P2Se6 | 22.746 | 14 | −139.90634 |  | 0.0017 |
| VASP | r2scan+rvv10 (spin) | 600 | V2P2Se6 | 22.351 | 4 | −140.33921 | −0.014 | 0.0053 |
| VASP | r2scan+rvv10 (spin) | 600 | V2P2Se6 | 22.351 | 19 | −140.34575 | 0.059 | 0.0049 |
